# A search for the first reaction for S473: Mn2Si3S9O

Its self-consistent runs, the preliminary ones and those for corrections included. Energies and band edges depend on the cutoff and k-points, and different programs and functionals share no zero
| Program | Functional | Cutoff (eV) | Cell | Å³/atom | k-points | Energy (eV) | Pressure (GPa) | Largest force (eV/Å) |
| --- | --- | --- | --- | --- | --- | --- | --- | --- |
| VASP | r2scan+rvv10 (spin) | 500 | Mn1S2 | 19.612 | 17 | −34.07931 |  | 0.0379 |
| VASP | r2scan+rvv10 (spin) | 600 | Mn1S2 | 18.336 | 17 | −34.11608 | −0.089 | 0.0013 |
| VASP | r2scan+rvv10 (spin) | 600 | Mn1S2 | 18.295 | 24 | −34.11690 | 0.001 | 0.0049 |
| VASP | r2scan+rvv10 (spin) | 600 | Mn1S2 | 18.295 | 69 | −34.12772 | −0.048 | 0.0079 |
| VASP | r2scan+rvv10 (spin) | 500 | Mn2S4 | 18.295 | 34 | −68.14458 |  | 0.1053 |
| VASP | r2scan+rvv10 (spin) | 500 | Mn1S2 | 18.295 | 29 | −34.11399 |  | 0.0067 |
| VASP | r2scan+rvv10 (spin) | 500 | Mn1S2 | 18.295 | 28 | −34.11139 |  | 0.0089 |
| VASP | r2scan+rvv10 (spin) | 500 | Mn2S4 | 18.295 | 16 | −68.22312 |  | 0.0241 |
| VASP | r2scan+rvv10 (spin) | 500 | Mn2S4 | 18.295 | 36 | −68.14166 |  | 0.1006 |
| VASP | r2scan+rvv10 (spin) | 500 | Mn4S8 | 18.295 | 8 | −136.44594 |  | 0.0183 |
| VASP | r2scan+rvv10 (spin) | 600 | Mn1S2 | 18.295 | 56 | −34.12761 | −0.040 | 0.0071 |
| VASP | r2scan+rvv10 (spin) | 500 | Mn1S2 | 19.612 | 54 | −34.09372 |  | 0.0431 |
| VASP | r2scan+rvv10 (spin) | 500 | Mn2S4 | 19.612 | 92 | −68.11306 |  | 0.1629 |
| VASP | r2scan+rvv10 (spin) | 500 | Mn1S2 | 19.612 | 69 | −34.09368 |  | 0.0434 |
| VASP | r2scan+rvv10 (spin) | 500 | Si3O6 | 12.652 | 13 | −88.07432 |  | 0.0494 |
| VASP | r2scan+rvv10 | 600 | Si3O6 | 12.206 | 7 | −88.09408 | −0.076 | 0.0245 |
| VASP | r2scan+rvv10 | 600 | Si3O6 | 12.206 | 27 | −88.09413 | −0.072 | 0.0242 |
| VASP | r2scan+rvv10 (spin) | 500 | Si4S8 | 24.853 | 9 | −106.35600 |  | 0.0833 |
| VASP | r2scan+rvv10 | 600 | Si4S8 | 22.900 | 6 | −106.43516 | 0.018 | 0.0068 |
| VASP | r2scan+rvv10 | 600 | Si4S8 | 22.822 | 7 | −106.44437 | 0.020 | 0.0027 |
| VASP | r2scan+rvv10 | 600 | Si4S8 | 22.822 | 28 | −106.44898 | 0.082 | 0.0064 |
| VASP | r2scan+rvv10 (spin) | 500 | Si2S4 | 27.699 | 11 | −53.10317 |  | 0.0246 |
| VASP | r2scan+rvv10 | 600 | Si2S4 | 24.279 | 8 | −53.18074 | 0.004 | 0.0025 |
| VASP | r2scan+rvv10 | 600 | Si2S4 | 24.246 | 8 | −53.18081 | 0.006 | 0.0011 |
| VASP | r2scan+rvv10 | 600 | Si2S4 | 24.246 | 30 | −53.17896 | 0.072 | 0.0045 |
| VASP | r2scan+rvv10 (spin) | 500 | Si12S24 | 23.171 | 4 | −318.92089 |  | 0.1266 |
| VASP | r2scan+rvv10 | 600 | Si12S24 | 21.971 | 3 | −319.08912 | 0.016 | 0.0038 |
| VASP | r2scan+rvv10 | 600 | Si12S24 | 21.971 | 12 | −319.13064 | 0.065 | 0.0108 |
